# Local structure and the atoms' vibrations: Fr3Pd5, polymorph S13

Fr3Pd5 is treated as an alloy, with no charges.

Local structure and the atoms' vibrations of polymorph S13: near contacts, from PET-MAD's harmonic phonons
| Pair | Contacts in the primitive cell | Mean length (Å) | Static variance (Å²) | Thermal σ² at 20 K (Å²) | At 300 K | Range of lengths (Å) | Range of σ² at 300 K |
| --- | --- | --- | --- | --- | --- | --- | --- |
| Pd–Pd | 30 | 2.678 | 0.0015 | 0.0019 | 0.0057 | 2.628 to 2.747 | 0.0046 to 0.0075 |
| Fr–Pd from 3.26 Å | 6 | 3.270 | 0.0001 | 0.0025 | 0.0121 | 3.257 to 3.280 | 0.0118 to 0.0125 |
| Fr–Pd from 3.50 Å | 36 | 3.768 | 0.0350 | 0.0036 | 0.0257 | 3.500 to 4.171 | 0.0199 to 0.0383 |

The atoms' vibrations in S13, where β is the reduced partition function ratio for a nominal isotope one unit heavier than the element's mean mass
| Element | Kinetic energy at 300 K (meV) | Mean force constant (N/m) | 1000 ln β per mass unit at 300 K | At 600 K |
| --- | --- | --- | --- | --- |
| Pd | 40.20 | 122 | 0.51 | 0.13 |
| Fr | 39.00 | 39 | 0.04 | 0.01 |

Limits and warnings
The motion is harmonic, so the peaks are symmetric. These values have no error bar of their own. In a shaken cell the potential's harmonic forces are 1.10 times r²SCAN+rVV10's, and σ² goes as the inverse square root of that ratio when cold and as its inverse when hot.
For these phonons DFT's structure of S13 was relaxed afresh in PET-MAD, which changed it by 6.1% in volume and up to 0.94 Å in an atom's place. The phonons are those of the result, which can differ from the search's structure too.
As relaxed in the potential, S13 has only the symmetry P1 within the tolerance used, so tensors' entries that DFT's P-1 forbids, and small differences between its equal sites, shouldn't be trusted. This potential isn't exactly invariant under rotation, so that need not be a real distortion.
For Fr in S13 47% of the rms force isn't harmonic at 300 K, so that element's motion is rough from there.
No neutron scattering length is tabulated for Fr in pymatgen, so no G(r) is given for neutrons.

Potential
The potential here is PET-MAD (pet-mad-s v1.6.0), an open one that learned r²SCAN and covers these elements. It has no spin–orbit coupling, and no bar covers that. Fr is given a mass of 223.02, and the heat and damage of radioactive decay are left out.

Wall time and hardware
The phonons and the pair distributions, in PET-MAD, for S13 (16 atoms in the cell): 131 s on 60 CPU cores, of which the potential used 32.


Relaxed in PET-MAD, S13 has the same structure as S116, with no atom over 0.03 Å from its counterpart. So these values are that
  one structure's, and can't tell those polymorphs apart.